# Thermal expansion and heat capacity: Cr2SnCl10, polymorph S3

The nominal charges in Cr2SnCl10 are Cr +3, Sn +4 and Cl -1.

Thermal expansion and heat capacity of polymorph S3, from harmonic phonons in the learned potential
| At 300 K | Value | Error bar | The bar covers |
| --- | --- | --- | --- |
| Volume expansion, first order (10⁻⁶/K) | 117.8 | ±63.7 | supercell, mesh and strain; the two theories |
| Volume expansion, quasi-harmonic over volume (10⁻⁶/K) | 181.6 | ±64.1 | the two theories; the fit's range |
| Grüneisen parameter, αBV/Cv | 1.08 | ±0.59 | supercell, mesh and strain; the two theories |
| Cp (J/(K mol of atoms)) | 23.48 | ±0.94 | supercell, mesh and strain; the expansion's bar |
| Vibrational entropy (J/(K mol of atoms)) | 34.90 | ±0.01 | supercell, mesh and strain |
| Static bulk modulus (GPa) | 12.5 | ±0.1 | supercell, mesh and strain |
| Bulk modulus, quasi-harmonic over volume (GPa) | 8.0 | ±0.2 | the fit's range |
| Cp (J/(g K)) | 0.529 | ±0.021 | supercell, mesh and strain; the expansion's bar |
| Debye temperature of the hot limit, from the mean square frequency (K) | 436 | not calculated | nothing |

Linear expansion of S3 at 300 K, to first order (10⁻⁶/K)
| Run | Along a | Along b | Along c | Least principal value | Middle | Greatest |
| --- | --- | --- | --- | --- | --- | --- |
| Main | 69.0 | 26.6 | 18.1 | 18.1 | 26.6 | 73.2 |
| Repeated with other settings | 68.6 | 26.3 | 18.6 | 18.6 | 26.3 | 72.8 |

Against temperature
| T (K) | Volume expansion, first order (10⁻⁶/K) | Volume expansion, quasi-harmonic over volume (10⁻⁶/K) | Cp, first order (J/(g K)) | Bulk modulus, quasi-harmonic over volume (GPa) |
| --- | --- | --- | --- | --- |
| 100 | 103.0 | 117.5 | 0.322 | 11.0 |
| 200 | 114.3 | 148.4 | 0.471 | 9.5 |
| 300 | 117.8 | 181.6 | 0.529 | 8.0 |
| 400 | 119.3 | none | 0.557 | none |

Sources of the error bar on the first-order volume expansion of S3, added in quadrature
| Source | Arithmetic | Change (10⁻⁶/K) |
| --- | --- | --- |
| supercell, mesh and strain | 117.71 − 117.84 | −0.13 |
| the two theories | 181.57 − 117.84 | 63.73 |

Limits and warnings
No bar covers anharmonicity beyond the quasi-harmonic level or the functional's error.
The potential has no spins, so magnetic order, its heat capacity and its coupling to the lattice are left out.
In S3 49% of the rms force at 300 K isn't harmonic, so its values at that temperature and above are rough.
No separate long-range electric term is added to the phonons, so the splitting of longitudinal from transverse optical modes is missing at Γ and rough near it.
Values above room temperature assume that the phase survives.

Wall time and hardware
The relaxation and the phonons at rest, under strain and at each volume, with their tests, in the learned potential, for S3 (52 atoms in the cell): 72 s on one H100 and 20 CPU cores, both shared with up to five other calculations.


The route over volume fits a parabola to the phonons' free energy and entropy. On the same volumes, other polynomials give:
| T (K) | Fit | Volume expansion (10⁻⁶/K) | Bulk modulus (GPa) |
| --- | --- | --- | --- |
| 300 | Parabola, as above | 181.6 | 8.0 |
| 300 | Cubic | 196.1 | 7.5 |
| 300 | Quartic | 209.3 | 7.0 |
So these quasi-harmonic values hang on the fit's order, which no bar covers. The higher orders also follow the noise more, so they
  don't replace the parabola's.